# Inelastic neutron scattering: YbTi6CoSbAuF36, polymorph F2

The nominal charges in YbTi6CoSbAuF36 are Yb +3, Ti +4, Co +3, Sb +3, Au +3 and F -1.

Inelastic neutron scattering of polymorph F2: peaks of a powder's coherent one-phonon spectrum at 20 K, from the learned potential's phonons, averaged over Q from 2 to 10 1/Å
Polymorph F2's values are those of ordering F2-1 (P1, 46 atoms) alone. It stands for 100% of the weight at 300 K, which is its own and that of any other orderings that weren't calculated and are assigned to it. It is periodic, so disorder among the sites isn't included.
A peak is a bin, 1.32 meV wide, that stands over three combined standard errors above the dip between it and any higher one. The search starts after the first bin that lies wholly above 0.1 THz, and at most the ten highest are listed.
| Energy (meV) | THz | S (fm² per meV and atom) | Standard error of S over ten batches of directions |
| --- | --- | --- | --- |
| 5.9 | 1.44 | 0.1972 | ±0.0025 |
| 8.6 | 2.08 | 0.1937 | ±0.0028 |
| 15.2 | 3.67 | 0.1248 | ±0.0010 |
| 17.8 | 4.31 | 0.1140 | ±0.0012 |
| 23.1 | 5.59 | 0.0735 | ±0.0007 |
| 27.1 | 6.55 | 0.0753 | ±0.0011 |
| 35.0 | 8.46 | 0.0557 | ±0.0006 |
| 40.3 | 9.74 | 0.0408 | ±0.0005 |
| 44.2 | 10.70 | 0.0265 | ±0.0004 |
| 60.1 | 14.53 | 0.0176 | ±0.0002 |

Limits and warnings
The bars cover the sampling alone. Incoherent scattering, absorption, scattering by several phonons and the modes' widths are left out, as is which Q and E an instrument can reach.
For these phonons DFT's structure of F2 was relaxed afresh in the learned potential, which changed it by 3.1% in volume and up to 0.32 Å in an atom's place. The phonons are those of the result, which can differ from the search's structure too.
With the force constants interpolated between the supercell's own wave vectors, F2 has imaginary modes down to 0.13i THz, which are left out of any sum that meets them. At q = (0, 0, 1/6) in the conventional cell's reciprocal axes, interpolation gives 0.13i THz, and a supercell that holds that wave vector gives 0.20 THz. So that mode is an artefact of the interpolation.
In F2 73% of the rms force at 600 K isn't harmonic, so its values at that temperature and above are rough.
No separate long-range electric term is added to the phonons, so the splitting of longitudinal from transverse optical modes is missing at Γ and rough near it.
The potential has no spins, and magnetic scattering is left out.

Wall time and hardware
The phonons, the pair distributions and the neutron spectra together, in the learned potential, for F2 (46 atoms in the cell): 77 s on one H100 and 20 CPU cores, both shared with up to five other calculations.
